# Thermal expansion and heat capacity: Na5SbO, polymorph S6

The nominal charges in Na5SbO are Na +1, Sb -3 and O -2.

Thermal expansion and heat capacity of polymorph S6, from harmonic phonons in the learned potential
| At 300 K | Value | Error bar | The bar covers |
| --- | --- | --- | --- |
| Volume expansion, first order (10⁻⁶/K) | 104.5 | ±6.6 | supercell, mesh and strain; the two theories |
| Volume expansion, quasi-harmonic over volume (10⁻⁶/K) | 108.1 | ±15.4 | the two theories; the fit's range |
| Grüneisen parameter, αBV/Cv | 1.46 | ±0.09 | supercell, mesh and strain; the two theories |
| Cp (J/(K mol of atoms)) | 24.34 | ±0.18 | supercell, mesh and strain; the expansion's bar |
| Vibrational entropy (J/(K mol of atoms)) | 33.93 | ±0.03 | supercell, mesh and strain |
| Static bulk modulus (GPa) | 25.2 | ±0.1 | supercell, mesh and strain |
| Bulk modulus, quasi-harmonic over volume (GPa) | 21.7 | ±2.1 | the fit's range |
| Cp (J/(g K)) | 0.674 | ±0.005 | supercell, mesh and strain; the expansion's bar |
| Debye temperature of the hot limit, from the mean square frequency (K) | 362 | not calculated | nothing |

Linear expansion of S6 at 300 K, to first order (10⁻⁶/K)
| Run | Along a | Along b | Along c | Least principal value | Middle | Greatest |
| --- | --- | --- | --- | --- | --- | --- |
| Main | 57.7 | 18.4 | 33.0 | 18.4 | 28.3 | 57.8 |
| Repeated with other settings | 50.0 | 20.2 | 34.0 | 20.2 | 27.9 | 50.9 |

Against temperature
| T (K) | Volume expansion, first order (10⁻⁶/K) | Volume expansion, quasi-harmonic over volume (10⁻⁶/K) | Cp, first order (J/(g K)) | Bulk modulus, quasi-harmonic over volume (GPa) |
| --- | --- | --- | --- | --- |
| 100 | 78.0 | 74.3 | 0.433 | 23.8 |
| 200 | 98.7 | 98.0 | 0.613 | 22.8 |
| 300 | 104.5 | 108.1 | 0.674 | 21.7 |
| 400 | 106.8 | none | 0.705 | none |

Sources of the error bar on the first-order volume expansion of S6, added in quadrature
| Source | Arithmetic | Change (10⁻⁶/K) |
| --- | --- | --- |
| supercell, mesh and strain | 98.94 − 104.51 | −5.57 |
| the two theories | 108.13 − 104.51 | 3.62 |

Limits and warnings
No bar covers anharmonicity beyond the quasi-harmonic level or the functional's error.
In S6 53% of the rms force at 600 K isn't harmonic, so its values at that temperature and above are rough.
No separate long-range electric term is added to the phonons, so the splitting of longitudinal from transverse optical modes is missing at Γ and rough near it.
Values above room temperature assume that the phase survives.

Wall time and hardware
The relaxation and the phonons at rest, under strain and at each volume, with their tests, in the learned potential, for S6 (14 atoms in the cell): 8 s on one H100 and 20 CPU cores, both shared with up to five other calculations.


The route over volume fits a parabola to the phonons' free energy and entropy. On the same volumes, other polynomials give:
| T (K) | Fit | Volume expansion (10⁻⁶/K) | Bulk modulus (GPa) |
| --- | --- | --- | --- |
| 300 | Parabola, as above | 108.1 | 21.7 |
| 300 | Cubic | 60.7 | 33.4 |
| 300 | Quartic | 39.7 | 49.1 |
So these quasi-harmonic values hang on the fit's order, which no bar covers. The higher orders also follow the noise more, so they
  don't replace the parabola's.